# Searches of neighbouring compositions: Ba3Ta4Ga13

DFT here is VASP in r²SCAN+rVV10. “The potential” is a learned interatomic potential.

Ba3Ta3Ga14, as DFT relaxed it:
P-1; a 8.559, b 10.545, c 10.724, α 60.9, β 78.8, γ 89.1
Ba 2i 0.300 0.482 0.849
Ba 2i 0.342 0.850 0.649
Ba 2i 0.109 0.662 0.499
Ta 2i 0.224 0.649 0.126
Ta 2i 0.197 0.117 0.232
Ta 2i 0.325 0.226 0.655
Ga 2i 0.260 0.154 0.949
Ga 2i 0.273 0.940 0.896
Ga 2i 0.214 0.893 0.160
Ga 2i 0.659 0.618 0.826
Ga 2i 0.048 0.389 0.178
Ga 2i 0.741 0.828 0.556
Ga 2i 0.708 0.557 0.615
Ga 2i 0.494 0.236 0.059
Ga 2i 0.568 0.057 0.709
Ga 2i 0.448 0.718 0.232
Ga 2i 0.022 0.755 0.943
Ga 2i 0.937 0.953 0.279
Ga 2i 0.054 0.292 0.769
Ga 1h 0.500 0.500 0.500
Ga 1b 0.000 0.000 0.500
Ba has 6 to 13 neighbours at 3.08–4.00 Å (uncounted ones from 3.37); Ta has 11 neighbours at 2.64–4.12 Å (uncounted ones from 4.20); Ga has 4 to 10 neighbours at 2.50–3.78 Å (uncounted ones from 2.68).

The relaxation of Ba3Ta3Ga14 on the coarser k-mesh, printed by the script:
step   energy/eV  volume/Å³  force/(eV/Å)  pressure/GPa  cycles
   1  -789.02821    840.644        0.2256        -1.065      28
   2  -789.03725    823.943        0.2336         0.437      13
   3  -789.14003    829.651        0.1477          0.29      23
   4  -789.14136    834.462        0.0942        -0.501      18
   5  -789.15971    831.142        0.0571        -0.217      14
   6  -789.15981     827.61        0.1095         0.059      27
   7  -789.14776    824.857        0.2507        -0.098      14
   8  -789.16018    825.478        0.0602         0.412      29
   9  -789.16874    828.598         0.019           0.8      15
  10  -789.01281    850.613        0.1825        -1.804      30
  11  -789.16129    835.148        0.0456        -0.519      17
  12  -789.16754    832.758        0.0168        -0.339      21
  13  -789.16773     828.12        0.0215         0.161       5
  14  -789.17002    829.853        0.0138         0.484      15
  15  -789.00899    850.151        0.1276        -2.194      18
  16  -789.17004    829.853        0.0171          0.57      25
  17  -789.08951    846.559        0.0386        -1.582      14
  18  -789.16794    832.411        0.0178        -0.265      14
  19  -789.16987     830.89        0.0083        -0.093      21
  20   -789.1704     830.35        0.0115        -0.197      40
  21  -789.13244    820.065        0.0578         0.852      16
  22  -789.16498    826.109        0.0217         0.174      27

VASP's OSZICAR for Ba3Ta3Ga14, on the final 4×4×4 k-mesh:
       N       E                     dE             d eps       ncg     rms          rms(c)
DAV:   1    -0.789851699079E+03   -0.78985E+03   -0.21322E+01 26772   0.189E+01    0.889E+01
DAV:   2    -0.788974597891E+03    0.87710E+00   -0.57146E+00 31476   0.143E+01    0.473E+01
DAV:   3    -0.789163853368E+03   -0.18926E+00   -0.19441E+00 30576   0.133E+01    0.184E+01
DAV:   4    -0.789172715044E+03   -0.88617E-02   -0.97829E-01 31428   0.942E+00    0.858E+00
DAV:   5    -0.789197433148E+03   -0.24718E-01   -0.39269E-01 30372   0.331E+00    0.703E+00
DAV:   6    -0.789196478149E+03    0.95500E-03   -0.16349E-01 31368   0.271E+00    0.527E+00
DAV:   7    -0.789192046069E+03    0.44321E-02   -0.75752E-02 30960   0.322E+00    0.338E+00
DAV:   8    -0.789192741651E+03   -0.69558E-03   -0.54008E-02 36252   0.815E-01    0.111E+00
DAV:   9    -0.789193585459E+03   -0.84381E-03   -0.81852E-03 30744   0.736E-01    0.155E+00
DAV:  10    -0.789192492139E+03    0.10933E-02   -0.85486E-03 32772   0.326E-01    0.539E-01
DAV:  11    -0.789196448033E+03   -0.39559E-02   -0.50413E-03 30348   0.467E-01    0.302E+00
DAV:  12    -0.789196886582E+03   -0.43855E-03   -0.15408E-03 33432   0.125E-01    0.324E+00
DAV:  13    -0.789197367087E+03   -0.48051E-03   -0.33811E-04 29376   0.178E-01    0.370E+00
DAV:  14    -0.789197442097E+03   -0.75010E-04   -0.15881E-04 30744   0.837E-02    0.375E+00
DAV:  15    -0.789197095930E+03    0.34617E-03   -0.39652E-05 20652   0.510E-02    0.360E+00
DAV:  16    -0.789194888476E+03    0.22075E-02   -0.27352E-03 30240   0.519E-01    0.213E+00
DAV:  17    -0.789194515981E+03    0.37249E-03   -0.12454E-03 29268   0.222E-01    0.158E+00
DAV:  18    -0.789193493001E+03    0.10230E-02   -0.85137E-04 29376   0.181E-01    0.893E-01
DAV:  19    -0.789193134391E+03    0.35861E-03   -0.89199E-04 28872   0.196E-01    0.621E-01
DAV:  20    -0.789193057187E+03    0.77204E-04   -0.42053E-04 27732   0.245E-01    0.400E-01
DAV:  21    -0.789192965843E+03    0.91344E-04   -0.34707E-04 26460   0.169E-01    0.196E-01
DAV:  22    -0.789192999802E+03   -0.33959E-04   -0.16867E-04 22332   0.795E-02    0.232E-01
DAV:  23    -0.789192983278E+03    0.16524E-04   -0.19668E-05 14580   0.482E-02    0.217E-01
DAV:  24    -0.789192877759E+03    0.10552E-03   -0.53457E-05 20208   0.107E-01    0.815E-02
DAV:  25    -0.789192915725E+03   -0.37966E-04   -0.19416E-05 14748   0.360E-02    0.665E-02
DAV:  26    -0.789192932587E+03   -0.16862E-04   -0.22107E-05 14040   0.232E-02    0.565E-02
DAV:  27    -0.789192923822E+03    0.87655E-05   -0.10813E-05 12348   0.299E-02
   1 F= -.78919292E+03 E0= -.78915919E+03  d E =-.674624E-01

Ba3Ta4Ga11, as DFT relaxed it:
Cm; a 11.967, b 7.712, c 17.037, α 90.0, β 96.0, γ 90.0
Ba 2a 0.752 0.500 0.294
Ba 2a 0.830 0.000 0.055
Ba 2a 0.595 0.500 0.922
Ba 2a 0.733 0.000 0.278
Ba 2a 0.914 0.500 0.096
Ba 2a 0.086 0.500 0.916
Ta 2a 0.529 0.500 0.515
Ta 2a 0.810 0.500 0.708
Ta 4b 0.920 0.741 0.607
Ta 4b 0.169 0.753 0.607
Ta 2a 0.028 0.500 0.503
Ta 2a 0.810 0.000 0.697
Ga 2a 0.505 0.500 0.357
Ga 2a 0.782 0.500 0.532
Ga 4b 0.503 0.837 0.341
Ga 4b 0.627 0.670 0.109
Ga 4b 0.481 0.668 0.213
Ga 4b 0.960 0.751 0.774
Ga 4b 0.838 0.680 0.894
Ga 2a 0.553 0.500 0.683
Ga 4b 0.180 0.750 0.774
Ga 4b 0.164 0.752 0.443
Ga 2a 0.830 0.000 0.853
Ga 4b 0.873 0.756 0.442
Ga 2a 0.059 0.500 0.682
Ga 2a 0.782 0.000 0.533
Ba has 7 to 14 neighbours at 3.22–4.58 Å (uncounted ones from 3.37, among them Ta); Ta has 9 to 13 neighbours at 2.64–3.03 Å (uncounted ones from 3.00); Ga has 5 to 11 neighbours at 2.51–3.94 Å (uncounted ones from 2.74).

The relaxation of Ba3Ta4Ga11 on the coarser k-mesh, printed by the script:
step   energy/eV  volume/Å³  force/(eV/Å)  pressure/GPa  cycles
   1  -822.53829    788.395        0.3095        -1.161       6
   2  -822.56287    772.728        0.3136        -0.475      47
   3  -822.64028    775.476        0.0598         0.248      22
   4  -822.60629    789.268        0.1086        -0.945      28
   5   -822.6413    781.213        0.0197         -0.14      24
   6   -822.6344    784.384        0.0366         -1.05      18
   7  -822.64072    781.799        0.0182        -0.333      26

VASP's OSZICAR for Ba3Ta4Ga11, on the final 5×5×2 k-mesh:
       N       E                     dE             d eps       ncg     rms          rms(c)
DAV:   1    -0.822669668383E+03   -0.82267E+03   -0.18953E-04 16365   0.291E-02    0.655E-02
DAV:   2    -0.822669686650E+03   -0.18267E-04   -0.89884E-05 13440   0.105E-01    0.690E-02
DAV:   3    -0.822669663446E+03    0.23204E-04   -0.28391E-05 11460   0.598E-02    0.650E-02
DAV:   4    -0.822669669949E+03   -0.65034E-05   -0.52496E-06 10380   0.227E-02    0.608E-02
DAV:   5    -0.822669695912E+03   -0.25963E-04   -0.15339E-05 10530   0.486E-02    0.306E-02
DAV:   6    -0.822669712811E+03   -0.16898E-04   -0.76331E-06  9870   0.331E-02    0.321E-03
DAV:   7    -0.822669713234E+03   -0.42380E-06   -0.18429E-06  8715   0.112E-02
   1 F= -.82266971E+03 E0= -.82262656E+03  d E =-.862995E-01

The lowest states of the two searches for Ba3Ta4Ga12, in the potential:
group  atoms  Å³/atom  meV/atom
P1        38    22.30       0.0
P1        38    21.83       1.2
P1        38    22.45       1.3
P1        38    22.26       3.3
P1        19    21.18       4.6
P-1       19    21.82       5.2
Cm        19    21.63      18.9
P1        19    21.98      19.0
P1        38    21.48      20.0
P1        38    22.36      21.4
P1        38    21.36      21.5
P1        38    21.40      23.1

The lowest of them:
P1; a 6.630, b 8.600, c 15.615, α 90.6, β 90.4, γ 107.9
Ba 0.385 0.624 0.824
Ba 0.839 0.982 0.060
Ba 0.187 0.562 0.577
Ba 0.383 0.121 0.810
Ba 0.834 0.493 0.055
Ba 0.178 0.072 0.586
Ta 0.899 0.742 0.263
Ta 0.643 0.965 0.286
Ta 0.591 0.940 0.491
Ta 0.572 0.660 0.389
Ta 0.135 0.079 0.274
Ta 0.594 0.397 0.288
Ta 0.612 0.398 0.490
Ta 0.853 0.217 0.415
Ga 0.907 0.285 0.241
Ga 0.975 0.764 0.714
Ga 0.606 0.912 0.663
Ga 0.413 0.633 0.037
Ga 0.252 0.846 0.984
Ga 0.920 0.759 0.890
Ga 0.821 0.978 0.804
Ga 0.503 0.653 0.202
Ga 0.257 0.853 0.163
Ga 0.735 0.702 0.558
Ga 0.923 0.922 0.408
Ga 0.254 0.815 0.375
Ga 0.435 0.131 0.392
Ga 0.994 0.279 0.731
Ga 0.614 0.436 0.663
Ga 0.445 0.142 0.012
Ga 0.241 0.340 0.984
Ga 0.888 0.248 0.897
Ga 0.818 0.485 0.807
Ga 0.514 0.154 0.169
Ga 0.262 0.342 0.157
Ga 0.764 0.208 0.593
Ga 0.940 0.542 0.388
Ga 0.253 0.363 0.390
Ba has 7 to 19 neighbours at 3.17–5.01 Å (uncounted ones from 3.52); Ta has 10 to 12 neighbours at 2.60–3.83 Å (uncounted ones from 2.95); Ga has 5 to 10 neighbours at 2.49–4.10 Å (uncounted ones from 2.63).

The lowest states of the two searches for Ba3Ta4Ga11, in the potential:
group  atoms  Å³/atom  meV/atom
P1        36    21.90       0.0
P1        36    22.12       6.4
P1        36    22.00       7.5
P1        36    21.91       7.7
P1        36    22.11      13.0
P1        36    22.62      14.0
P1        36    22.77      32.9
Cm        36    22.93      35.2
Cm        36    22.65      37.1
P1        36    22.77      38.7
Cm        36    22.55      39.7
Cc        36    22.73      39.8

The lowest of them:
P1; a 7.140, b 7.140, c 17.079, α 84.8, β 85.0, γ 65.6
Ba 0.251 0.617 0.705
Ba 0.832 0.200 0.946
Ba 0.092 0.463 0.079
Ba 0.735 0.100 0.723
Ba 0.410 0.777 0.906
Ba 0.585 0.957 0.086
Ta 0.031 0.398 0.487
Ta 0.310 0.679 0.290
Ta 0.664 0.543 0.393
Ta 0.920 0.784 0.392
Ta 0.527 0.894 0.497
Ta 0.807 0.176 0.300
Ta 0.175 0.032 0.393
Ta 0.416 0.288 0.392
Ga 0.004 0.373 0.644
Ga 0.283 0.651 0.465
Ga 0.341 0.032 0.661
Ga 0.306 0.323 0.893
Ga 0.154 0.181 0.789
Ga 0.709 0.576 0.225
Ga 0.514 0.529 0.104
Ga 0.053 0.422 0.318
Ga 0.931 0.798 0.225
Ga 0.915 0.780 0.557
Ga 0.831 0.200 0.145
Ga 0.632 0.485 0.558
Ga 0.118 0.999 0.558
Ga 0.664 0.710 0.661
Ga 0.957 0.674 0.892
Ga 0.812 0.522 0.788
Ga 0.207 0.079 0.225
Ga 0.160 0.884 0.104
Ga 0.556 0.925 0.320
Ga 0.428 0.301 0.225
Ga 0.414 0.281 0.558
Ga 0.782 0.150 0.465
Ba has 7 to 14 neighbours at 3.21–4.55 Å (uncounted ones from 3.41, among them Ta); Ta has 10 to 13 neighbours at 2.64–3.06 Å (uncounted ones from 3.01); Ga has 5 to 10 neighbours at 2.50–4.12 Å (uncounted ones from 2.78).

The lowest states of the two searches for Ba3Ta5Ga12, in the potential:
group  atoms  Å³/atom  meV/atom
Imm2      20    20.92       0.0
Pmm2      20    20.93       0.1
Pmm2      20    20.92       0.4
Imm2      20    20.91       0.5
Cm        40    21.58       9.0
P1        40    21.49      10.5
P1        40    21.27      20.8
P1        40    21.50      21.3
P1        40    22.03      28.2
P1        40    21.08      30.8
P1        40    21.72      31.1
P1        40    21.25      33.7

The lowest of them:
Imm2; a 4.145, b 4.148, c 48.684, α 90.0, β 90.0, γ 90.0
Ba 2a 0.500 0.500 0.964
Ba 2a 0.000 0.000 0.677
Ba 2a 0.000 0.000 0.759
Ta 2b 0.000 0.500 0.531
Ta 2a 0.500 0.500 0.574
Ta 2a 0.000 0.000 0.573
Ta 2a 0.000 0.000 0.862
Ta 2a 0.500 0.500 0.861
Ga 2b 0.500 0.000 0.902
Ga 2a 0.000 0.000 0.936
Ga 2a 0.500 0.500 0.718
Ga 2a 0.000 0.000 0.996
Ga 2b 0.500 0.000 0.532
Ga 2b 0.000 0.500 0.614
Ga 2b 0.500 0.000 0.614
Ga 2a 0.500 0.500 0.648
Ga 2a 0.500 0.500 0.787
Ga 2b 0.500 0.000 0.821
Ga 2b 0.000 0.500 0.821
Ga 2b 0.000 0.500 0.902
Ba has 17 or 18 neighbours at 3.24–4.15 Å (uncounted ones from 3.91); Ta has 12 neighbours at 2.69–3.87 Å (uncounted ones from 3.60); Ga has 6 to 12 neighbours at 2.64–3.91 Å (uncounted ones from 2.72).

The lowest states of the two searches for Ba3Ta4Ga14, in the potential:
group  atoms  Å³/atom  meV/atom
P1        42    21.32       0.0
Cm        21    21.44       3.9
P1        42    21.98       4.1
P1        42    21.43       6.6
Cm        21    22.00       6.9
P1        42    22.07       7.0
P1        42    21.14       7.5
P1        42    21.24      11.7
P1        42    21.14      12.4
P1        42    21.31      14.9
P1        42    21.29      16.4
Cm        21    20.88      17.6

The lowest of them:
P1; a 6.846, b 8.707, c 16.035, α 92.5, β 101.6, γ 105.9
Ba 0.692 0.654 0.485
Ba 0.574 0.608 0.695
Ba 0.209 0.271 0.323
Ba 0.253 0.778 0.334
Ba 0.708 0.166 0.487
Ba 0.584 0.130 0.687
Ta 0.025 0.724 0.063
Ta 0.369 0.780 0.904
Ta 0.566 0.619 0.072
Ta 0.837 0.898 0.176
Ta 0.773 0.952 0.005
Ta 0.108 0.032 0.812
Ta 0.361 0.358 0.885
Ta 0.778 0.374 0.017
Ga 0.155 0.512 0.975
Ga 0.106 0.513 0.788
Ga 0.231 0.514 0.151
Ga 0.438 0.873 0.081
Ga 0.251 0.004 0.178
Ga 0.611 0.633 0.257
Ga 0.281 0.790 0.559
Ga 0.112 0.507 0.474
Ga 0.228 0.801 0.724
Ga 0.993 0.488 0.620
Ga 0.837 0.916 0.344
Ga 0.671 0.633 0.926
Ga 0.709 0.913 0.831
Ga 0.971 0.737 0.864
Ga 0.698 0.166 0.134
Ga 0.165 0.991 0.984
Ga 0.059 0.206 0.108
Ga 0.409 0.296 0.064
Ga 0.637 0.110 0.280
Ga 0.795 0.424 0.329
Ga 0.271 0.299 0.550
Ga 0.106 0.997 0.491
Ga 0.876 0.537 0.184
Ga 0.189 0.274 0.709
Ga 0.986 0.969 0.639
Ga 0.504 0.106 0.917
Ga 0.738 0.407 0.842
Ga 0.965 0.214 0.914
Ba has 5 to 18 neighbours at 3.16–4.65 Å (uncounted ones from 3.38); Ta has 8 to 12 neighbours at 2.59–3.82 Å (uncounted ones from 2.93); Ga has 4 to 10 neighbours at 2.42–3.99 Å (uncounted ones from 2.65).

The lowest states of the two searches for Ba3Ta3Ga14, in the potential:
group  atoms  Å³/atom  meV/atom
P-1       40    21.02       0.0
P-1       40    21.20       0.4
P1        40    21.28      23.9
P-1       40    21.02      25.8
P1        40    21.42      26.5
P1        40    21.41      32.0
Cm        20    21.75      37.7
P1        20    21.96      37.8
P1        20    21.73      40.2
P1        20    22.21      44.2
P1        40    21.96      44.9
P1        20    21.93      45.1

The lowest of them:
P-1; a 8.688, b 10.611, c 10.746, α 60.9, β 77.6, γ 89.3
Ba 2i 0.330 0.487 0.840
Ba 2i 0.334 0.849 0.651
Ba 2i 0.099 0.669 0.505
Ta 2i 0.225 0.655 0.132
Ta 2i 0.193 0.124 0.226
Ta 2i 0.332 0.221 0.652
Ga 2i 0.260 0.160 0.944
Ga 2i 0.274 0.939 0.898
Ga 2i 0.212 0.898 0.163
Ga 2i 0.688 0.609 0.827
Ga 2i 0.029 0.424 0.149
Ga 2i 0.732 0.827 0.561
Ga 2i 0.717 0.555 0.607
Ga 2i 0.494 0.240 0.061
Ga 2i 0.574 0.050 0.707
Ga 2i 0.443 0.723 0.237
Ga 2i 0.019 0.747 0.952
Ga 2i 0.933 0.955 0.278
Ga 2i 0.061 0.296 0.759
Ga 1h 0.500 0.500 0.500
Ga 1b 0.000 0.000 0.500
Ba has 8 or 14 neighbours at 3.11–4.12 Å (uncounted ones from 3.42); Ta has 11 or 12 neighbours at 2.66–4.23 Å (uncounted ones from 3.27); Ga has 4 to 10 neighbours at 2.53–3.90 Å (uncounted ones from 2.70).
